# Phonons of SnO2 in DFT: Mg5Zn8Sn5O4F28

Calculated with VASP (r²SCAN+rVV10) and phonopy.

## The displacements

| Run | Atom | Displacement (Å) | Energy above the undisplaced cell (meV) | Restoring force over displacement (eV/Å²) | Electronic steps |
| --- | --- | --- | --- | --- | --- |
| 1 | O 1 | 0.0000 0.0190 −0.0064 | 3.83 | 14.838 | 9 |
| 2 | O 1 | 0.0179 −0.0089 0.0000 | 5.30 | 23.155 | 10 |
| 3 | O 1 | −0.0089 0.0000 −0.0179 | 4.08 | 16.448 | 12 |
| 4 | O 27 | 0.0000 0.0190 −0.0064 | 3.83 | 14.922 | 13 |
| 5 | O 27 | 0.0179 −0.0089 0.0000 | 2.10 | 6.462 | 12 |
| 6 | O 27 | −0.0089 0.0000 −0.0179 | 3.92 | 15.640 | 20 |
| 7 | Sn 53 | 0.0000 0.0190 −0.0064 | 5.54 | 23.678 | 10 |
| 8 | Sn 53 | 0.0179 −0.0089 0.0000 | 5.74 | 24.800 | 18 |
| 9 | Sn 53 | −0.0089 0.0000 −0.0179 | 7.05 | 31.310 | 11 |
| 10 | Sn 66 | 0.0000 0.0190 −0.0064 | 5.52 | 23.724 | 19 |
| 11 | Sn 66 | 0.0179 −0.0089 0.0000 | 4.90 | 20.494 | 12 |
| 12 | Sn 66 | −0.0089 0.0000 −0.0179 | 7.08 | 31.325 | 15 |
| 13 | O 1 | 0.0000 −0.0190 0.0064 | 3.71 | 14.833 | 19 |
| 14 | O 1 | −0.0179 0.0089 0.0000 | 5.41 | 22.452 | 11 |
| 15 | O 1 | 0.0089 0.0000 0.0179 | 3.91 | 15.672 | 17 |
| 16 | O 27 | 0.0000 −0.0190 0.0064 | 3.67 | 14.739 | 25 |
| 17 | O 27 | −0.0179 0.0089 0.0000 | 1.81 | 6.437 | 18 |
| 18 | O 27 | 0.0089 0.0000 0.0179 | 4.07 | 16.508 | 12 |
| 19 | Sn 53 | 0.0000 −0.0190 0.0064 | 5.51 | 23.722 | 5 |
| 20 | Sn 53 | −0.0179 0.0089 0.0000 | 5.76 | 24.804 | 14 |
| 21 | Sn 53 | 0.0089 0.0000 0.0179 | 7.05 | 31.342 | 19 |
| 22 | Sn 66 | 0.0000 −0.0190 0.0064 | 5.38 | 23.768 | 14 |
| 23 | Sn 66 | −0.0179 0.0089 0.0000 | 4.87 | 20.510 | 18 |
| 24 | Sn 66 | 0.0089 0.0000 0.0179 | 7.05 | 31.367 | 24 |

## The run that the report quotes

```
DAV:  13    -0.108341436498E+04    0.35462E-04   -0.40238E-03 11360   0.787E-01    0.129E-01
DAV:  14    -0.108341441398E+04   -0.49000E-04   -0.52201E-04 11208   0.352E-01    0.240E-01
DAV:  15    -0.108341442757E+04   -0.13595E-04   -0.62177E-05  8752   0.924E-02    0.264E-01
DAV:  16    -0.108341445143E+04   -0.23855E-04   -0.14401E-06  4768   0.107E-01    0.250E-01
DAV:  17    -0.108341444777E+04    0.36528E-05   -0.75979E-06  6264   0.215E-01    0.312E-02
DAV:  18    -0.108341443971E+04    0.80683E-05   -0.39148E-05  9912   0.522E-02    0.342E-02
DAV:  19    -0.108341443823E+04    0.14737E-05   -0.16479E-06  4352   0.404E-02
   1 F= -.10834144E+04 E0= -.10834144E+04  d E =-.118169E-23
```

```
  FREE ENERGIE OF THE ION-ELECTRON SYSTEM (eV)
  ---------------------------------------------------
  free  energy   TOTEN  =     -1083.41443823 eV

  energy  without entropy=    -1083.41443823  energy(sigma->0) =    -1083.41443823
 POSITION                                       TOTAL-FORCE (eV/Angst)
 -----------------------------------------------------------------------------------
      5.66872     -0.92184     -8.00111         0.043323     -0.034207      0.035548
      5.66872     -0.92184     -4.80067         0.018850     -0.015133     -0.005971
      5.66872     -0.92184     -1.60022         0.006402     -0.006301     -0.002321
      0.92184     -0.92184     -8.00111        -0.003823      0.004473      0.001027
      0.92184      3.82504     -8.00111        -0.003111     -0.006696      0.016914
      0.92184      3.82504     -4.80067        -0.008226     -0.003051     -0.013285
      0.92184      3.82504     -1.60022        -0.008323      0.010671     -0.014718
      5.66872      3.82504     -8.00111         0.003208      0.003815     -0.003779
      5.66872      3.82504     -4.80067         0.003715     -0.003571     -0.003338
      0.92184      3.82504    -11.20155         0.010658     -0.004490     -0.003870
      0.92184     -0.92184     -4.80067        -0.000971      0.000305     -0.002498
      0.92184      8.57192     -4.80067         0.003893     -0.015340     -0.010656
     -3.82504      8.57192    -11.20155         0.005453     -0.008014      0.016222
     -0.92184      0.92184     -8.00111         0.036163     -0.027339      0.034634
     -0.92184      0.92184     -4.80067        -0.014864      0.017625     -0.015701
      8.57192     -3.82504     -1.60022        -0.015506      0.004131     -0.013049
      3.82504     -3.82504     -8.00111        -0.009567      0.000354      0.016471
      3.82504      0.92184     -8.00111        -0.011430      0.011468      0.000862
      3.82504      0.92184     -4.80067        -0.000218      0.000717     -0.002291
      3.82504      0.92184     -1.60022         0.012035     -0.008496     -0.006471
     -0.92184      5.66872     -8.00111        -0.001717     -0.001424      0.016528
     -0.92184      5.66872     -4.80067        -0.003403     -0.008500     -0.011124
      3.82504      0.92184    -11.20155        -0.007896      0.006719     -0.002923
      3.82504      5.66872     -8.00111         0.003664      0.002084     -0.004350
      3.82504      5.66872     -4.80067        -0.004006      0.003619     -0.003434
     -0.92184      5.66872    -11.20155        -0.003518      0.010511     -0.004111
     -3.29528      1.45160     -9.60133         0.051658      0.040800      0.107139
      6.19848     -3.29528     -6.40089        -0.011992     -0.021843      0.081569
      6.19848     -3.29528     -3.20044        -0.002744     -0.002283     -0.009629
      6.19848      6.19848     -3.20044        -0.004790     -0.003343     -0.000757
      1.45160      1.45160     -9.60133        -0.007225     -0.006363      0.005919
      1.45160      1.45160     -6.40089        -0.011221     -0.003018     -0.000823
      1.45160      1.45160     -3.20044        -0.006723     -0.005794     -0.017005
     -3.29528      6.19848     -9.60133         0.000036      0.003911      0.002008
      6.19848      1.45160     -6.40089         0.001431     -0.001339      0.003826
      6.19848      1.45160     -3.20044        -0.002082     -0.006450     -0.004173
      1.45160      6.19848     -9.60133        -0.004449     -0.003324      0.003025
      1.45160      6.19848     -6.40089        -0.005510     -0.007371     -0.002682
      1.45160      6.19848     -3.20044        -0.003613     -0.003827     -0.003985
     -1.45160      3.29528     -9.60133        -0.002911     -0.012275      0.079331
     -1.45160      3.29528     -6.40089         0.067581      0.058344      0.121626
      8.04216     -1.45160     -3.20044        -0.000184      0.001786     -0.016736
      3.29528     -1.45160     -9.60133        -0.004760      0.004515     -0.000797
      3.29528      3.29528     -9.60133         0.001985      0.004118      0.003822
      3.29528      3.29528     -6.40089         0.001713      0.003824     -0.000559
      3.29528      3.29528     -3.20044         0.004248      0.005283     -0.010152
     -1.45160      8.04216     -9.60133         0.006905      0.011249      0.002000
     -1.45160      8.04216     -6.40089         0.002602      0.003311     -0.003621
      8.04216      3.29528     -3.20044         0.001973      0.000334     -0.002206
      3.29528     -1.45160     -6.40089         0.000036      0.001274      0.006192
      3.29528     -1.45160     -3.20044         0.004317      0.001245     -0.003250
     -1.45160     -1.45160     -9.60133         0.008412      0.006134      0.004237
     -2.36458      2.37344     -7.98318        -0.200305      0.021069     -0.600239
      7.12032     -2.37344     -4.80067        -0.022662     -0.011018      0.113306
      7.12032     -2.37344     -1.60022         0.008690     -0.003780      0.012495
      2.37344     -2.37344     -8.00111         0.009938     -0.004949     -0.004060
      2.37344      2.37344     -8.00111         0.013238     -0.004086     -0.006157
      2.37344      2.37344     -4.80067         0.005484     -0.003481      0.013522
      2.37344      2.37344     -1.60022        -0.019425     -0.009801      0.111558
     -2.37344      7.12032     -8.00111        -0.002069     -0.005604     -0.002151
      7.12032      2.37344     -4.80067        -0.004187      0.009426      0.004181
      2.37344      2.37344    -11.20155        -0.001249      0.003166     -0.003201
      2.37344     -2.37344     -4.80067        -0.000980      0.003363     -0.002473
      2.37344      7.12032     -4.80067        -0.002352      0.008337      0.002586
     -2.37344      7.12032    -11.20155        -0.005945     -0.005558     -0.001667
     -0.00000      0.00000     -9.60133        -0.005427      0.002068     -0.023117
      0.00000     -0.00000     -6.40089         0.025918     -0.028032      0.006619
      0.00000      0.00000     -3.20044         0.009537      0.000237      0.020343
      0.00000      0.00000      0.00000         0.044351      0.047588      0.000167
      4.74688      0.00000     -9.60133         0.022020     -0.028235      0.007428
      4.74688      0.00000     -6.40089        -0.004259      0.000379     -0.027495
      4.74688     -0.00000     -3.20044        -0.006738      0.010110      0.014488
      0.00000      4.74688     -9.60133        -0.026459     -0.023535     -0.018311
      0.00000      4.74688     -6.40089         0.044075      0.047941      0.002431
      0.00000      4.74688     -3.20044         0.012475      0.000653      0.022750
      4.74688      4.74688     -9.60133        -0.023887     -0.022041     -0.016137
      4.74688      4.74688     -6.40089        -0.003987     -0.002902      0.008977
      4.74688      4.74688     -3.20044        -0.001273     -0.004144      0.005518
 -----------------------------------------------------------------------------------
    total drift:                               -0.000607      0.000258     -0.001061
```

## Frequencies at the wave vectors that the supercell holds, in THz

(−0.231, −0.308, 0.385): 2.93 3.92 5.12 5.67 6.66 7.06 7.22 7.53 9.23 9.77 15.07 15.38 15.78 16.47 18.01 18.72 22.04 22.50

(0.308, 0.077, 0.154): 3.16 3.47 5.84 6.01 6.50 7.29 7.70 7.88 8.36 9.84 15.93 16.05 16.27 17.24 18.09 20.02 20.36 22.26

(−0.077, 0.231, 0.462): 3.24 3.68 4.05 4.48 5.93 6.05 7.45 7.67 10.37 10.58 14.15 14.26 15.68 15.95 18.28 18.37 22.71 22.88

(0.385, −0.154, −0.308): 3.47 4.12 4.85 5.78 6.88 7.46 7.92 8.65 8.96 9.34 14.97 15.89 16.59 16.82 18.44 19.51 21.20 21.93

(0.462, −0.385, 0.231): 3.48 3.73 5.07 5.67 7.26 7.46 7.78 8.10 9.35 9.72 14.74 15.66 16.87 16.96 18.14 18.97 21.57 21.68

(0.154, −0.462, 0.077): 3.80 4.15 4.88 5.04 6.11 6.37 7.08 7.20 9.80 10.06 14.65 14.70 15.56 15.82 18.67 18.84 22.52 22.67
